# Ordering by a cluster expansion and Monte Carlo: Mg5Zn8Sn5O4F28

DFT here is VASP in r²SCAN+rVV10.

## The cells

The lattice of Mg5Zn8Sn5O4F28 (F1), in its primitive cell (Å, degrees and fractional coordinates), with the shared sites' fillings Mg 0.5, Sn 0.5
P1; a 6.583, b 10.066, c 10.724, α 110.7, β 90.3, γ 98.3
Mg/Sn 0.162 0.004 0.347
Zn 0.060 0.001 0.666
Mg/Sn 0.595 0.343 0.774
Zn 0.597 0.346 0.142
Mg/Sn 0.108 0.333 0.947
Zn 0.358 0.642 0.242
Zn 0.317 0.663 0.861
Mg/Sn 0.759 0.630 0.058
Zn 0.571 0.966 0.525
O 0.212 0.587 0.672
O 0.600 0.549 0.181
F 0.164 0.501 0.890
F 0.138 0.487 0.137
F 0.396 0.325 0.609
F 0.800 0.399 0.947
F 0.619 0.131 0.704
F 0.578 0.137 0.048
F 0.244 0.013 0.827
F 0.079 0.216 0.730
F 0.156 0.792 0.283
F 0.579 0.573 0.873
F 0.411 0.326 0.934
F 0.828 0.945 0.129
F 0.491 0.859 0.925
F 0.544 0.764 0.410
Mg/Sn 0.551 0.016 0.839
Mg/Sn 0.544 0.963 0.136
Zn 0.084 0.357 0.274
Zn 0.138 0.378 0.627
Mg/Sn 0.652 0.342 0.439
Mg/Sn 0.920 0.658 0.690
Mg/Sn 0.805 0.623 0.371
Zn 0.408 0.641 0.560
Mg/Sn 0.036 0.992 0.995
F 0.048 0.203 0.086
F 0.493 0.754 0.108
O 0.661 0.561 0.521
F 0.839 0.415 0.659
O 0.809 0.398 0.294
F 0.236 0.563 0.389
F 0.254 0.986 0.146
F 0.283 0.007 0.537
F 0.508 0.019 0.341
F 0.379 0.314 0.268
F 0.056 0.759 0.894
F 0.022 0.785 0.592
F 0.046 0.287 0.442
F 0.502 0.850 0.660
F 0.867 0.989 0.514
F 0.847 0.974 0.820
These earlier DFT states of the polymorph couldn't be matched to this lattice, so the fit and its Monte Carlo leave them out. Their energies from the lowest ordering on it, in meV per atom, are F1-SQS 45.06

The last line of VASP's OSZICAR on the fine mesh, in eV for the primitive cell
F1-1, 50 atoms: 1 F= -.44819700E+03 E0= -.44819700E+03  d E =-.137583E-21
O2, 50 atoms: 1 F= -.44688129E+03 E0= -.44688129E+03  d E =-.485590E-11
O3, 50 atoms: 1 F= -.44688127E+03 E0= -.44688127E+03  d E =-.904743E-25
O4, 50 atoms: 1 F= -.44681529E+03 E0= -.44681529E+03  d E =-.824635E-12
O5, 50 atoms: 1 F= -.44680546E+03 E0= -.44680546E+03  d E =-.384624E-18
O6, 50 atoms: 1 F= -.44655346E+03 E0= -.44655346E+03  d E =-.378017E-27
O7, 50 atoms: 1 F= -.44650231E+03 E0= -.44650231E+03  d E =-.958545E-25
O8, 50 atoms: 1 F= -.44648460E+03 E0= -.44648460E+03  d E =-.274055E-28
O9, 50 atoms: 1 F= -.44629500E+03 E0= -.44629500E+03  d E =-.221926E-15
O10, 50 atoms: 1 F= -.44592314E+03 E0= -.44592314E+03  d E =-.689033E-12
O11, 50 atoms: 1 F= -.44590107E+03 E0= -.44590107E+03  d E =-.306212E-20

Orderings in DFT, in meV per atom from the lowest. Those without an earlier name are named O with their rank
| Ordering | Atoms | Space group | Volume (Å³/atom) | Gap in r²SCAN+rVV10 (eV) | DFT | Predicted with it left out |
| --- | --- | --- | --- | --- | --- | --- |
| F1-1 | 50 | P1 | 12.73 | 3.212 | 0.00 | 13.91 |
| O2 | 50 | P1 | 12.82 | 2.918 | 26.31 | 19.63 |
| O3 | 50 | P1 | 12.42 | 3.143 | 26.31 | 23.14 |
| O4 | 50 | P1 | 12.97 | 3.000 | 27.63 | 27.88 |
| O5 | 50 | P1 | 12.46 | 3.051 | 27.83 | 28.07 |
| O6 | 50 | P1 | 12.83 | 3.083 | 32.87 | 25.56 |
| O7 | 50 | P1 | 12.56 | 3.350 | 33.89 | 25.65 |
| O8 | 50 | P1 | 12.84 | 3.274 | 34.25 | 30.37 |
| O9 | 50 | P1 | 12.76 | 2.859 | 38.04 | 43.53 |
| O10 | 50 | P1 | 12.49 | 3.041 | 45.48 | 45.93 |
| O11 | 50 | P1 | 12.57 | 3.110 | 45.92 | 55.09 |

## The lowest new orderings as DFT relaxed them

O2: a 6.512, b 9.879, c 10.719, α 109.9, β 92.8, γ 96.6
Sn 0.105 0.001 0.356
Zn 0.013 0.008 0.685
Mg 0.604 0.347 0.797
Zn 0.605 0.344 0.116
Mg 0.115 0.341 0.948
Zn 0.375 0.648 0.235
Zn 0.318 0.672 0.856
Sn 0.798 0.649 0.057
Zn 0.532 0.970 0.537
O 0.219 0.581 0.667
O 0.621 0.554 0.181
F 0.167 0.509 0.891
F 0.152 0.484 0.131
F 0.412 0.324 0.649
F 0.814 0.378 0.949
F 0.582 0.131 0.726
F 0.592 0.137 0.013
F 0.237 0.015 0.832
F 0.057 0.228 0.755
F 0.176 0.788 0.265
F 0.582 0.566 0.877
F 0.414 0.328 0.938
F 0.847 0.922 0.063
F 0.488 0.859 0.918
F 0.558 0.773 0.404
Mg 0.535 0.001 0.828
Sn 0.576 0.006 0.153
Zn 0.111 0.350 0.245
Zn 0.137 0.380 0.666
Sn 0.694 0.317 0.432
Mg 0.929 0.634 0.681
Sn 0.839 0.628 0.370
Zn 0.425 0.617 0.559
Mg 0.051 0.982 0.962
F 0.064 0.200 0.044
F 0.509 0.767 0.115
O 0.694 0.552 0.517
F 0.836 0.438 0.703
O 0.829 0.378 0.276
F 0.265 0.553 0.381
F 0.247 0.980 0.107
F 0.218 0.981 0.544
F 0.433 0.032 0.384
F 0.387 0.297 0.241
F 0.032 0.763 0.865
F 0.960 0.795 0.621
F 0.038 0.304 0.470
F 0.493 0.841 0.653
F 0.830 0.021 0.533
F 0.835 0.995 0.832
Energy 26.31 meV per atom.

O3: a 6.443, b 9.895, c 10.522, α 110.5, β 89.5, γ 98.2
Mg 0.037 0.004 0.364
Zn 0.058 0.015 0.668
Mg 0.589 0.339 0.774
Zn 0.630 0.321 0.147
Mg 0.111 0.349 0.938
Zn 0.369 0.618 0.224
Zn 0.340 0.668 0.847
Sn 0.798 0.621 0.045
Zn 0.540 0.980 0.510
O 0.201 0.584 0.655
O 0.628 0.524 0.178
F 0.143 0.506 0.863
F 0.116 0.511 0.117
F 0.431 0.338 0.608
F 0.808 0.375 0.925
F 0.559 0.132 0.707
F 0.588 0.138 0.008
F 0.225 0.010 0.839
F 0.083 0.231 0.738
F 0.239 0.862 0.266
F 0.583 0.550 0.845
F 0.401 0.335 0.921
F 0.790 0.893 0.243
F 0.553 0.837 0.873
F 0.510 0.763 0.392
Mg 0.531 0.007 0.821
Sn 0.489 0.952 0.168
Zn 0.108 0.299 0.282
Zn 0.134 0.374 0.637
Mg 0.635 0.334 0.456
Sn 0.897 0.662 0.700
Sn 0.863 0.601 0.355
Zn 0.413 0.645 0.543
Sn 0.979 0.983 0.988
F 0.071 0.225 0.054
F 0.473 0.710 0.082
O 0.683 0.567 0.521
F 0.815 0.380 0.639
O 0.838 0.365 0.304
F 0.247 0.528 0.366
F 0.121 0.078 0.210
F 0.243 0.018 0.515
F 0.591 0.119 0.406
F 0.421 0.300 0.298
F 0.207 0.830 0.988
F 0.037 0.799 0.598
F 0.062 0.227 0.448
F 0.477 0.858 0.639
F 0.849 0.989 0.513
F 0.836 0.019 0.801
Energy 26.31 meV per atom.

## Every temperature

Canonical Monte Carlo (mchammer), cooling 16 boxes of 6×6×4 cells with 1440 shared sites, for about 203 kept sweeps at each temperature. Energies are from the lowest ordering in DFT, and ± is the standard error over the boxes. Vibrations are left out. The random limit has 64.16 meV per atom (its height over that ordering's fitted energy varies by ± 15.03 over refits), and an entropy of 0.1386 k per atom, from which the rest is integrated. Its error grows on cooling, and can take it below zero
| T (K) | Energy (meV/atom) | Heat capacity (k per shared site) | Entropy (k/atom) | Free energy (meV/atom) |
| --- | --- | --- | --- | --- |
| 40000 | 59.85 ± 0.04 | 0.007 ± 0.000 | 0.1380 | −415.84 |
| 16000 | 52.66 ± 0.04 | 0.045 ± 0.002 | 0.1344 | −132.58 |
| 9000 | 42.81 ± 0.06 | 0.137 ± 0.004 | 0.1244 | −53.69 |
| 6000 | 31.65 ± 0.04 | 0.302 ± 0.010 | 0.1064 | −23.38 |
| 5038 | 25.86 ± 0.03 | 0.392 ± 0.010 | 0.0942 | −15.03 |
| 4844 | 24.59 ± 0.03 | 0.431 ± 0.012 | 0.0912 | −13.48 |
| 4650 | 23.15 ± 0.03 | 0.423 ± 0.013 | 0.0877 | −11.98 |
| 4456 | 21.65 ± 0.02 | 0.453 ± 0.008 | 0.0839 | −10.55 |
| 4263 | 20.09 ± 0.04 | 0.478 ± 0.010 | 0.0797 | −9.18 |
| 4000 | 17.95 ± 0.02 | 0.496 ± 0.009 | 0.0737 | −7.44 |
| 3875 | 16.88 ± 0.03 | 0.514 ± 0.008 | 0.0705 | −6.67 |
| 3681 | 15.15 ± 0.04 | 0.510 ± 0.011 | 0.0652 | −5.53 |
| 3488 | 13.48 ± 0.04 | 0.518 ± 0.013 | 0.0598 | −4.49 |
| 3294 | 11.76 ± 0.03 | 0.485 ± 0.015 | 0.0539 | −3.54 |
| 3100 | 10.16 ± 0.03 | 0.486 ± 0.013 | 0.0481 | −2.68 |
| 3000 | 9.31 ± 0.04 | 0.483 ± 0.016 | 0.0448 | −2.28 |
| 2400 | 4.81 ± 0.05 | 0.333 ± 0.021 | 0.0253 | −0.42 |
| 2000 | 2.68 ± 0.05 | 0.171 ± 0.017 | 0.0139 | 0.28 |
| 1700 | 1.70 ± 0.04 | 0.080 ± 0.009 | 0.0077 | 0.56 |
| 1450 | 1.19 ± 0.03 | 0.044 ± 0.008 | 0.0040 | 0.69 |
| 1200 | 0.94 ± 0.02 | 0.031 ± 0.006 | 0.0018 | 0.76 |
| 1050 | 0.83 ± 0.02 | 0.004 ± 0.002 | 0.0007 | 0.77 |
| 900 | 0.79 ± 0.02 | 0.000 ± 0.000 | 0.0002 | 0.78 |
| 780 | 0.79 ± 0.02 | 0.000 ± 0.000 | 0.0001 | 0.78 |
| 680 | 0.78 ± 0.01 | 0.004 ± 0.003 | 0.0000 | 0.78 |
| 600 | 0.76 ± 0.01 | 0.009 ± 0.006 | −0.0003 | 0.78 |
| 520 | 0.75 ± 0.00 | 0.000 ± 0.000 | −0.0006 | 0.78 |
| 450 | 0.75 ± 0.00 | 0.000 ± 0.000 | −0.0006 | 0.77 |
| 390 | 0.75 ± 0.00 | 0.000 ± 0.000 | −0.0006 | 0.77 |
| 340 | 0.75 ± 0.00 | 0.000 ± 0.000 | −0.0006 | 0.77 |
| 300 | 0.75 ± 0.00 | 0.000 ± 0.000 | −0.0006 | 0.77 |
| 260 | 0.75 ± 0.00 | 0.000 ± 0.000 | −0.0006 | 0.76 |
| 225 | 0.75 ± 0.00 | 0.000 ± 0.000 | −0.0006 | 0.76 |
| 195 | 0.75 ± 0.00 | 0.000 ± 0.000 | −0.0006 | 0.76 |
| 170 | 0.75 ± 0.00 | 0.000 ± 0.000 | −0.0006 | 0.76 |
| 145 | 0.75 ± 0.00 | 0.000 ± 0.000 | −0.0006 | 0.76 |
| 125 | 0.75 ± 0.00 | 0.000 ± 0.000 | −0.0006 | 0.76 |
| 105 | 0.75 ± 0.00 | 0.000 ± 0.000 | −0.0006 | 0.76 |
| 90 | 0.75 ± 0.00 | 0.000 ± 0.000 | −0.0006 | 0.76 |
| 75 | 0.75 ± 0.00 | 0.000 ± 0.000 | −0.0006 | 0.76 |
| 62 | 0.75 ± 0.00 | 0.000 ± 0.000 | −0.0006 | 0.75 |
| 50 | 0.75 ± 0.00 | 0.000 ± 0.000 | −0.0006 | 0.75 |
| 40 | 0.75 ± 0.00 | 0.000 ± 0.000 | −0.0006 | 0.75 |

Order of Mg/Sn in those boxes. α is the Warren–Cowley parameter of a shell, with its number of neighbours: negative where unlike neighbours are commoner than by chance. The strongest wave's share of the occupations' variance, and the correlation beyond a quarter of the box along each axis (a root mean square), are near 0 without long-range order. Both leave out the order that comes from each element's preference for kinds of site, which the next table has, so they are also 0 in a crystal that is fully ordered in that way
| T (K) | α at 3.19 Å (0.2) | α at 3.39 Å (1) | α at 3.74 Å (3.2) | α at 4.16 Å (0.6) | α at 4.42 Å (1.2) | Strongest wave | Far along a | Far along b | Far along c |
| --- | --- | --- | --- | --- | --- | --- | --- | --- | --- |
| 40000 | 0.013 | −0.007 | 0.005 | 0.010 | 0.010 | 0.026 | 0.03 | 0.03 | 0.03 |
| 16000 | 0.047 | −0.001 | 0.013 | 0.037 | 0.022 | 0.025 | 0.03 | 0.03 | 0.03 |
| 9000 | 0.154 | 0.017 | 0.032 | 0.073 | 0.061 | 0.023 | 0.03 | 0.02 | 0.03 |
| 6000 | 0.312 | 0.054 | 0.059 | 0.137 | 0.127 | 0.020 | 0.02 | 0.02 | 0.02 |
| 5038 | 0.421 | 0.082 | 0.075 | 0.167 | 0.167 | 0.017 | 0.02 | 0.02 | 0.02 |
| 4844 | 0.451 | 0.088 | 0.079 | 0.171 | 0.176 | 0.016 | 0.02 | 0.02 | 0.02 |
| 4650 | 0.479 | 0.096 | 0.083 | 0.181 | 0.186 | 0.016 | 0.02 | 0.02 | 0.02 |
| 4456 | 0.509 | 0.103 | 0.087 | 0.187 | 0.197 | 0.015 | 0.02 | 0.02 | 0.02 |
| 4263 | 0.545 | 0.112 | 0.091 | 0.195 | 0.210 | 0.014 | 0.02 | 0.02 | 0.02 |
| 4000 | 0.593 | 0.123 | 0.097 | 0.206 | 0.228 | 0.013 | 0.01 | 0.01 | 0.01 |
| 3875 | 0.621 | 0.129 | 0.100 | 0.211 | 0.237 | 0.012 | 0.01 | 0.01 | 0.01 |
| 3681 | 0.659 | 0.139 | 0.105 | 0.222 | 0.249 | 0.011 | 0.01 | 0.01 | 0.01 |
| 3488 | 0.701 | 0.148 | 0.108 | 0.232 | 0.263 | 0.010 | 0.01 | 0.01 | 0.01 |
| 3294 | 0.742 | 0.157 | 0.113 | 0.240 | 0.276 | 0.009 | 0.01 | 0.01 | 0.01 |
| 3100 | 0.782 | 0.166 | 0.116 | 0.249 | 0.287 | 0.008 | 0.01 | 0.01 | 0.01 |
| 3000 | 0.805 | 0.170 | 0.118 | 0.255 | 0.295 | 0.007 | 0.01 | 0.01 | 0.01 |
| 2400 | 0.917 | 0.192 | 0.125 | 0.286 | 0.322 | 0.004 | 0.00 | 0.00 | 0.00 |
| 2000 | 0.964 | 0.199 | 0.127 | 0.305 | 0.331 | 0.002 | 0.00 | 0.00 | 0.00 |
| 1700 | 0.985 | 0.202 | 0.127 | 0.317 | 0.334 | 0.001 | 0.00 | 0.00 | 0.00 |
| 1450 | 0.994 | 0.202 | 0.126 | 0.325 | 0.334 | 0.000 | 0.00 | 0.00 | 0.00 |
| 1200 | 0.998 | 0.201 | 0.126 | 0.329 | 0.334 | 0.000 | 0.00 | 0.00 | 0.00 |
| 1050 | 0.999 | 0.201 | 0.125 | 0.331 | 0.334 | 0.000 | 0.00 | 0.00 | 0.00 |
| 900 | 1.000 | 0.200 | 0.125 | 0.332 | 0.333 | 0.000 | 0.00 | 0.00 | 0.00 |
| 780 | 1.000 | 0.201 | 0.125 | 0.332 | 0.333 | 0.000 | 0.00 | 0.00 | 0.00 |
| 680 | 1.000 | 0.200 | 0.125 | 0.333 | 0.333 | 0.000 | 0.00 | 0.00 | 0.00 |
| 600 | 1.000 | 0.200 | 0.125 | 0.333 | 0.333 | 0.000 | 0.00 | 0.00 | 0.00 |
| 520 | 1.000 | 0.200 | 0.125 | 0.333 | 0.333 | 0.000 | 0.00 | 0.00 | 0.00 |
| 450 | 1.000 | 0.200 | 0.125 | 0.333 | 0.333 | 0.000 | 0.00 | 0.00 | 0.00 |
| 390 | 1.000 | 0.200 | 0.125 | 0.333 | 0.333 | 0.000 | 0.00 | 0.00 | 0.00 |
| 340 | 1.000 | 0.200 | 0.125 | 0.333 | 0.333 | 0.000 | 0.00 | 0.00 | 0.00 |
| 300 | 1.000 | 0.200 | 0.125 | 0.333 | 0.333 | 0.000 | 0.00 | 0.00 | 0.00 |
| 260 | 1.000 | 0.200 | 0.125 | 0.333 | 0.333 | 0.000 | 0.00 | 0.00 | 0.00 |
| 225 | 1.000 | 0.200 | 0.125 | 0.333 | 0.333 | 0.000 | 0.00 | 0.00 | 0.00 |
| 195 | 1.000 | 0.200 | 0.125 | 0.333 | 0.333 | 0.000 | 0.00 | 0.00 | 0.00 |
| 170 | 1.000 | 0.200 | 0.125 | 0.333 | 0.333 | 0.000 | 0.00 | 0.00 | 0.00 |
| 145 | 1.000 | 0.200 | 0.125 | 0.333 | 0.333 | 0.000 | 0.00 | 0.00 | 0.00 |
| 125 | 1.000 | 0.200 | 0.125 | 0.333 | 0.333 | 0.000 | 0.00 | 0.00 | 0.00 |
| 105 | 1.000 | 0.200 | 0.125 | 0.333 | 0.333 | 0.000 | 0.00 | 0.00 | 0.00 |
| 90 | 1.000 | 0.200 | 0.125 | 0.333 | 0.333 | 0.000 | 0.00 | 0.00 | 0.00 |
| 75 | 1.000 | 0.200 | 0.125 | 0.333 | 0.333 | 0.000 | 0.00 | 0.00 | 0.00 |
| 62 | 1.000 | 0.200 | 0.125 | 0.333 | 0.333 | 0.000 | 0.00 | 0.00 | 0.00 |
| 50 | 1.000 | 0.200 | 0.125 | 0.333 | 0.333 | 0.000 | 0.00 | 0.00 | 0.00 |
| 40 | 1.000 | 0.200 | 0.125 | 0.333 | 0.333 | 0.000 | 0.00 | 0.00 | 0.00 |

The three sizes side by side, as 6×2×2 / 6×4×4 / 6×6×4 cells, with about 2667 / 408 / 203 kept sweeps at each temperature. A larger box whose energy stays above a smaller one's may have fallen out of equilibrium, and its entropy is then too high
| T (K) | Energy (meV/atom) | Heat capacity (k per shared site) | Strongest wave of Mg/Sn |
| --- | --- | --- | --- |
| 40000 | 59.86 / 59.83 / 59.85 | 0.01 / 0.01 / 0.01 | 0.12 / 0.04 / 0.03 |
| 16000 | 52.68 / 52.62 / 52.66 | 0.05 / 0.04 / 0.04 | 0.12 / 0.04 / 0.03 |
| 9000 | 42.72 / 42.80 / 42.81 | 0.15 / 0.15 / 0.14 | 0.11 / 0.03 / 0.02 |
| 6000 | 31.56 / 31.64 / 31.65 | 0.31 / 0.30 / 0.30 | 0.09 / 0.03 / 0.02 |
| 5038 | 25.71 / 25.93 / 25.86 | 0.39 / 0.40 / 0.39 | 0.08 / 0.02 / 0.02 |
| 4844 | 24.47 / 24.57 / 24.59 | 0.42 / 0.41 / 0.43 | 0.08 / 0.02 / 0.02 |
| 4650 | 23.00 / 23.19 / 23.15 | 0.43 / 0.45 / 0.42 | 0.07 / 0.02 / 0.02 |
| 4456 | 21.47 / 21.64 / 21.65 | 0.45 / 0.44 / 0.45 | 0.07 / 0.02 / 0.02 |
| 4263 | 20.02 / 20.08 / 20.09 | 0.48 / 0.47 / 0.48 | 0.06 / 0.02 / 0.01 |
| 4000 | 17.80 / 17.92 / 17.95 | 0.50 / 0.48 / 0.50 | 0.06 / 0.02 / 0.01 |
| 3875 | 16.62 / 16.82 / 16.88 | 0.50 / 0.48 / 0.51 | 0.05 / 0.02 / 0.01 |
| 3681 | 14.97 / 15.12 / 15.15 | 0.51 / 0.50 / 0.51 | 0.05 / 0.02 / 0.01 |
| 3488 | 13.22 / 13.45 / 13.48 | 0.53 / 0.51 / 0.52 | 0.04 / 0.01 / 0.01 |
| 3294 | 11.43 / 11.76 / 11.76 | 0.48 / 0.49 / 0.49 | 0.04 / 0.01 / 0.01 |
| 3100 | 9.91 / 10.07 / 10.16 | 0.48 / 0.49 / 0.49 | 0.03 / 0.01 / 0.01 |
| 3000 | 9.06 / 9.23 / 9.31 | 0.47 / 0.47 / 0.48 | 0.03 / 0.01 / 0.01 |
| 2400 | 4.58 / 4.76 / 4.81 | 0.34 / 0.33 / 0.33 | 0.01 / 0.01 / 0.00 |
| 2000 | 2.47 / 2.59 / 2.68 | 0.25 / 0.21 / 0.17 | 0.01 / 0.00 / 0.00 |
| 1700 | 1.31 / 1.71 / 1.70 | 0.14 / 0.11 / 0.08 | 0.00 / 0.00 / 0.00 |
| 1450 | 0.94 / 1.09 / 1.19 | 0.07 / 0.04 / 0.04 | 0.00 / 0.00 / 0.00 |
| 1200 | 0.76 / 0.83 / 0.94 | 0.00 / 0.01 / 0.03 | 0.00 / 0.00 / 0.00 |
| 1050 | 0.75 / 0.78 / 0.83 | 0.00 / 0.00 / 0.00 | 0.00 / 0.00 / 0.00 |
| 900 | 0.75 / 0.76 / 0.79 | 0.00 / 0.01 / 0.00 | 0.00 / 0.00 / 0.00 |
| 780 | 0.75 / 0.75 / 0.79 | 0.00 / 0.00 / 0.00 | 0.00 / 0.00 / 0.00 |
| 680 | 0.75 / 0.75 / 0.78 | 0.00 / 0.00 / 0.00 | 0.00 / 0.00 / 0.00 |
| 600 | 0.75 / 0.75 / 0.76 | 0.00 / 0.00 / 0.01 | 0.00 / 0.00 / 0.00 |
| 520 | 0.75 / 0.75 / 0.75 | 0.00 / 0.00 / 0.00 | 0.00 / 0.00 / 0.00 |
| 450 | 0.75 / 0.75 / 0.75 | 0.00 / 0.00 / 0.00 | 0.00 / 0.00 / 0.00 |
| 390 | 0.75 / 0.75 / 0.75 | 0.00 / 0.00 / 0.00 | 0.00 / 0.00 / 0.00 |
| 340 | 0.75 / 0.75 / 0.75 | 0.00 / 0.00 / 0.00 | 0.00 / 0.00 / 0.00 |
| 300 | 0.75 / 0.75 / 0.75 | 0.00 / 0.00 / 0.00 | 0.00 / 0.00 / 0.00 |
| 260 | 0.75 / 0.75 / 0.75 | 0.00 / 0.00 / 0.00 | 0.00 / 0.00 / 0.00 |
| 225 | 0.75 / 0.75 / 0.75 | 0.00 / 0.00 / 0.00 | 0.00 / 0.00 / 0.00 |
| 195 | 0.75 / 0.75 / 0.75 | 0.00 / 0.00 / 0.00 | 0.00 / 0.00 / 0.00 |
| 170 | 0.75 / 0.75 / 0.75 | 0.00 / 0.00 / 0.00 | 0.00 / 0.00 / 0.00 |
| 145 | 0.75 / 0.75 / 0.75 | 0.00 / 0.00 / 0.00 | 0.00 / 0.00 / 0.00 |
| 125 | 0.75 / 0.75 / 0.75 | 0.00 / 0.00 / 0.00 | 0.00 / 0.00 / 0.00 |
| 105 | 0.75 / 0.75 / 0.75 | 0.00 / 0.00 / 0.00 | 0.00 / 0.00 / 0.00 |
| 90 | 0.75 / 0.75 / 0.75 | 0.00 / 0.00 / 0.00 | 0.00 / 0.00 / 0.00 |
| 75 | 0.75 / 0.75 / 0.75 | 0.00 / 0.00 / 0.00 | 0.00 / 0.00 / 0.00 |
| 62 | 0.75 / 0.75 / 0.75 | 0.00 / 0.00 / 0.00 | 0.00 / 0.00 / 0.00 |
| 50 | 0.75 / 0.75 / 0.75 | 0.00 / 0.00 / 0.00 | 0.00 / 0.00 / 0.00 |
| 40 | 0.75 / 0.75 / 0.75 | 0.00 / 0.00 / 0.00 | 0.00 / 0.00 / 0.00 |
